# Phonons of Sr2TeF2 in DFT: Na4SrTe2F2

Calculated with VASP (r²SCAN+rVV10) and phonopy.

## The displacements

| Run | Atom | Displacement (Å) | Energy above the undisplaced cell (meV) | Restoring force over displacement (eV/Å²) | Electronic steps |
| --- | --- | --- | --- | --- | --- |
| 1 | F 1 | −0.0113 −0.0113 −0.0119 | 1.05 | 4.740 | 8 |
| 2 | Sr 19 | −0.0113 −0.0113 −0.0119 | 1.83 | 6.238 | 10 |
| 3 | Te 37 | −0.0113 −0.0113 −0.0119 | 0.74 | 3.522 | 8 |
| 4 | Sr 19 | 0.0113 0.0113 0.0119 | 0.70 | 5.981 | 10 |
| 5 | F 1 | 0.0113 0.0113 0.0119 | 1.05 | 4.740 | 10 |
| 6 | Te 37 | 0.0113 0.0113 0.0119 | 0.74 | 3.521 | 10 |

## The run that the report quotes

```
DAV:   4    -0.780997046225E+03    0.16104E-02   -0.28009E-02   696   0.770E-01    0.183E+00
DAV:   5    -0.780997091931E+03   -0.45706E-04   -0.28093E-03   688   0.207E-01    0.862E-01
DAV:   6    -0.780997031274E+03    0.60657E-04   -0.23684E-04   640   0.555E-02    0.528E-02
DAV:   7    -0.780997022679E+03    0.85951E-05   -0.39180E-05   632   0.254E-02    0.340E-02
DAV:   8    -0.780997021018E+03    0.16608E-05   -0.41635E-06   432   0.118E-02    0.771E-03
DAV:   9    -0.780997018218E+03    0.28005E-05   -0.15242E-06   336   0.524E-03    0.159E-02
DAV:  10    -0.780997018484E+03   -0.26622E-06   -0.58447E-07   344   0.527E-03
   1 F= -.78099702E+03 E0= -.78099702E+03  d E =-.336670E-28
```

```
  FREE ENERGIE OF THE ION-ELECTRON SYSTEM (eV)
  ---------------------------------------------------
  free  energy   TOTEN  =      -780.99701848 eV

  energy  without entropy=     -780.99701848  energy(sigma->0) =     -780.99701848
 POSITION                                       TOTAL-FORCE (eV/Angst)
 -----------------------------------------------------------------------------------
     -8.29022    -10.36277      3.27438        -0.006276     -0.023929     -0.017987
     -8.29022    -14.50788      3.27438         0.000948      0.002137      0.000415
     -2.07255    -12.43532      9.82315        -0.006813     -0.007557     -0.003306
      0.00000    -10.36277      3.27438         0.003752      0.003073      0.001186
     -6.21766     -8.29022     -3.27438         0.000068     -0.000354      0.001934
      0.00000     -6.21766      3.27438         0.001678     -0.002664      0.000425
     -4.14511    -10.36277      3.27438        -0.000990     -0.001248     -0.000687
     -4.14511    -14.50788      3.27438        -0.000941      0.000128      0.000381
     -4.14511     -6.21766      3.27438         0.001541      0.001161     -0.001454
     -6.21766     -8.29022      3.27438        -0.007557     -0.006813     -0.003306
     -6.21766    -12.43532      3.27438        -0.002664      0.001678      0.000425
      0.00000    -10.36277      9.82315         0.001161      0.001541     -0.001454
      2.07255     -8.29022      3.27438        -0.023929     -0.006276     -0.017987
     -4.14511     -6.21766     -3.27438         0.003073      0.003752      0.001186
      2.07255     -4.14511      3.27438        -0.001248     -0.000990     -0.000687
     -2.07255     -8.29022      3.27438         0.002137      0.000948      0.000415
     -2.07255    -12.43532      3.27438        -0.000354      0.000068      0.001934
     -2.07255     -4.14511      3.27438         0.000128     -0.000941      0.000381
     -2.08390     -2.08390     -1.93032         0.072125      0.072125      0.117456
     -2.07255     -6.21766     -1.91837         0.002326     -0.013321      0.050752
     -2.07255    -10.36277     -1.91837         0.002348     -0.009894      0.048327
     -0.00000     -8.29022      4.63040        -0.013321      0.002326      0.050752
     -6.21766     -6.21766     -1.91837        -0.001194     -0.001194      0.042484
     -6.21766    -10.36277     -1.91837         0.001367     -0.000581      0.045221
     -4.14511     -8.29022      4.63040        -0.009894      0.002348      0.048327
     -4.14511    -12.43532      4.63040        -0.000581      0.001367      0.045221
    -10.36277    -10.36277     -1.91837        -0.003178     -0.003178      0.048009
     -6.21766    -10.36277      1.91837         0.013237     -0.001448     -0.052006
      0.00000     -8.29022      8.46714        -0.000058      0.000881     -0.045142
     -6.21766     -6.21766      1.91837        -0.001807     -0.001807     -0.037146
    -10.36277    -10.36277      1.91837        -0.016660     -0.016660     -0.067137
     -4.14511     -8.29022      8.46714        -0.003033      0.000934     -0.048829
     -4.14511    -12.43532      8.46714        -0.001448      0.013237     -0.052006
     -2.07255    -10.36277      1.91837         0.000934     -0.003033     -0.048829
     -2.07255     -2.07255      1.91837         0.004361      0.004361     -0.059704
     -2.07255     -6.21766      1.91837         0.000881     -0.000058     -0.045142
      0.00000     -0.00000      0.00000        -0.003285     -0.003285     -0.001763
     -0.00000     -4.14511      0.00000        -0.002872     -0.002739     -0.002526
      0.00000     -8.29022     -0.00000         0.000735      0.001416      0.001324
      2.07255     -6.21766      6.54877        -0.002739     -0.002872     -0.002526
     -4.14511     -4.14511     -0.00000        -0.003554     -0.003554     -0.002979
     -4.14511     -8.29022      0.00000        -0.000377      0.001476     -0.000216
     -2.07255     -6.21766      6.54877         0.001416      0.000735      0.001324
     -2.07255    -10.36277      6.54877         0.001476     -0.000377     -0.000216
     -8.29022     -8.29022      0.00000        -0.000919     -0.000919      0.005153
 -----------------------------------------------------------------------------------
    total drift:                               -0.000520     -0.000520     -0.001060
```

## Frequencies at the wave vectors that the supercell holds, in THz

(0.333, 0.000, −0.333): 1.71 1.87 2.22 2.51 2.97 3.16 3.43 4.75 5.28 7.17 7.61 8.18 8.30 8.49 8.92

(−0.333, −0.333, 0.000): 2.06 2.48 2.59 2.97 3.21 3.57 3.63 4.80 5.23 6.57 7.17 7.23 7.51 9.57 9.71

Further known sources of error: the mesh of k-points or wave vectors.
